# A search under pressure: LiAgH2O2

DFT here is VASP in r²SCAN+rVV10.

S2 at 10 GPa, as DFT relaxed it:
P21/c; a 6.973, b 5.597, c 5.205, α 90.0, β 109.4, γ 90.0
Li 4e 0.892 0.662 0.023
Ag 4e 0.483 0.618 0.241
H 4e 0.826 0.446 0.623
H 4e 0.813 0.091 0.783
O 4e 0.207 0.082 0.197
O 4e 0.827 0.115 0.299
Li has 4 O at 1.82–1.90 Å; Ag has 2 O at 2.09–2.10 Å; H has 1 O at 0.98–0.99 Å.

VASP's OSZICAR for S2 at 10 GPa, and the stress from its OUTCAR, to which the script adds a correction for the finite basis (the Pulay stress):
       N       E                     dE             d eps       ncg     rms          rms(c)
DAV:   1    -0.191859956345E+03   -0.19186E+03   -0.28033E+00  8600   0.132E+01    0.237E+00
DAV:   2    -0.191829771769E+03    0.30185E-01   -0.16573E-01 11344   0.359E+00    0.135E+00
DAV:   3    -0.191823258297E+03    0.65135E-02   -0.26573E-02 10736   0.973E-01    0.471E-01
DAV:   4    -0.191821837318E+03    0.14210E-02   -0.61691E-03 10528   0.771E-01    0.162E-01
DAV:   5    -0.191821356484E+03    0.48083E-03   -0.69900E-04 10376   0.242E-01    0.602E-02
DAV:   6    -0.191821345973E+03    0.10511E-04   -0.21395E-04  9688   0.930E-02    0.255E-02
DAV:   7    -0.191821326012E+03    0.19962E-04   -0.14116E-05  6688   0.580E-02    0.898E-03
DAV:   8    -0.191821335729E+03   -0.97180E-05   -0.21178E-05  6176   0.266E-02    0.294E-03
DAV:   9    -0.191821343110E+03   -0.73804E-05   -0.30963E-06  4640   0.227E-02    0.109E-03
DAV:  10    -0.191821344085E+03   -0.97484E-06   -0.11078E-06  4360   0.893E-03
   1 F= -.19182134E+03 E0= -.19182134E+03  d E =-.489970E-33
  in kB      90.89027    93.93901    93.98809     0.00000     0.00000     0.02146
  external pressure =       92.94 kB  Pullay stress =        0.00 kB

S10 at 10 GPa, as DFT relaxed it:
P-1; a 5.214, b 5.602, c 6.732, α 77.4, β 87.0, γ 89.8
Li 2i 0.419 0.310 0.603
Li 2i 0.079 0.865 0.394
Ag 2i 0.004 0.246 0.015
Ag 1e 0.500 0.500 0.000
Ag 1d 0.500 0.000 0.000
H 2i 0.619 0.854 0.682
H 2i 0.286 0.901 0.673
H 2i 0.880 0.457 0.314
H 2i 0.216 0.501 0.317
O 2i 0.392 0.441 0.317
O 2i 0.910 0.635 0.296
O 2i 0.109 0.843 0.675
O 2i 0.589 0.024 0.695
Li has 4 O at 1.82–1.92 Å; Ag has 2 O at 2.06–2.13 Å; H has 1 O at 0.98–0.99 Å.

VASP's OSZICAR for S10 at 10 GPa, and the stress from its OUTCAR, to which the script adds a correction for the finite basis (the Pulay stress):
       N       E                     dE             d eps       ncg     rms          rms(c)
DAV:   1    -0.191857384525E+03   -0.19186E+03   -0.28600E+00 11432   0.142E+01    0.250E+00
DAV:   2    -0.191810470053E+03    0.46914E-01   -0.20671E-01 14368   0.569E+00    0.137E+00
DAV:   3    -0.191805986076E+03    0.44840E-02   -0.33219E-02 13160   0.136E+00    0.613E-01
DAV:   4    -0.191804279130E+03    0.17069E-02   -0.32389E-03 13608   0.603E-01    0.206E-01
DAV:   5    -0.191803791179E+03    0.48795E-03   -0.54661E-04 14248   0.196E-01    0.620E-02
DAV:   6    -0.191803741810E+03    0.49369E-04   -0.50470E-05 12544   0.691E-02    0.280E-02
DAV:   7    -0.191803732170E+03    0.96397E-05   -0.71441E-06  7024   0.416E-02    0.329E-03
DAV:   8    -0.191803742543E+03   -0.10373E-04   -0.33883E-06  6288   0.199E-02    0.156E-03
DAV:   9    -0.191803746260E+03   -0.37172E-05   -0.16523E-06  5984   0.150E-02
   1 F= -.19180375E+03 E0= -.19180375E+03  d E =-.488153E-75
  in kB      94.10912    93.87532    92.13495    -0.23766    -0.16789     0.60455
  external pressure =       93.37 kB  Pullay stress =        0.00 kB

S49 at 10 GPa, as DFT relaxed it:
C2/c; a 13.874, b 5.600, c 5.221, α 90.0, β 108.9, γ 90.0
Li 8f 0.699 0.410 0.030
Ag 4e 0.000 0.368 0.250
Ag 4e 0.000 0.870 0.250
H 8f 0.661 0.196 0.631
H 8f 0.660 0.843 0.795
O 8f 0.846 0.832 0.184
O 8f 0.658 0.862 0.305
Li has 4 O at 1.81–1.91 Å; Ag has 2 O at 2.06–2.12 Å; H has 1 O at 0.98–0.99 Å.

VASP's OSZICAR for S49 at 10 GPa, and the stress from its OUTCAR, to which the script adds a correction for the finite basis (the Pulay stress):
       N       E                     dE             d eps       ncg     rms          rms(c)
DAV:   1    -0.191753278664E+03   -0.19175E+03   -0.29153E+00 13784   0.149E+01    0.253E+00
DAV:   2    -0.191699395130E+03    0.53884E-01   -0.22416E-01 16744   0.646E+00    0.136E+00
DAV:   3    -0.191695379127E+03    0.40160E-02   -0.40776E-02 15568   0.172E+00    0.642E-01
DAV:   4    -0.191693489630E+03    0.18895E-02   -0.36581E-03 16200   0.722E-01    0.239E-01
DAV:   5    -0.191692809446E+03    0.68018E-03   -0.81589E-04 17064   0.275E-01    0.665E-02
DAV:   6    -0.191692734102E+03    0.75344E-04   -0.81798E-05 15496   0.944E-02    0.347E-02
DAV:   7    -0.191692705218E+03    0.28884E-04   -0.11000E-05  9072   0.418E-02    0.463E-03
DAV:   8    -0.191692721966E+03   -0.16748E-04   -0.48057E-06  7344   0.262E-02    0.164E-03
DAV:   9    -0.191692725620E+03   -0.36537E-05   -0.21842E-06  7296   0.157E-02
   1 F= -.19169273E+03 E0= -.19169273E+03  d E =-.239278E-73
  in kB      92.26876    94.31677    93.82863    -0.00000    -0.00000    -0.75982
  external pressure =       93.47 kB  Pullay stress =        0.00 kB

Ag3O at 10 GPa, as DFT relaxed it:
P-31m; a 5.125, b 5.125, c 4.918, α 90.0, β 90.0, γ 120.0
Ag 6k 0.313 0.313 0.218
O 2d 0.333 0.667 0.500
Ag has 2 O at 2.24 Å; Ag–Ag contacts of 2.68 Å.

VASP's OSZICAR for Ag3O at 10 GPa, and the stress from its OUTCAR, to which the script adds a correction for the finite basis (the Pulay stress):
       N       E                     dE             d eps       ncg     rms          rms(c)
DAV:   1    -0.125199915924E+03   -0.12520E+03   -0.25861E+00 11388   0.138E+01    0.252E+00
DAV:   2    -0.125063853501E+03    0.13606E+00   -0.55493E-01 14620   0.972E+00    0.117E+00
DAV:   3    -0.125058901221E+03    0.49523E-02   -0.53191E-02 12504   0.325E+00    0.668E-01
DAV:   4    -0.125056411879E+03    0.24893E-02   -0.92257E-03 12800   0.688E-01    0.222E-01
DAV:   5    -0.125056081783E+03    0.33010E-03   -0.11844E-03 12692   0.476E-01    0.590E-02
DAV:   6    -0.125056033460E+03    0.48323E-04   -0.20089E-04 13880   0.208E-01    0.196E-02
DAV:   7    -0.125056051744E+03   -0.18284E-04   -0.22471E-05 10028   0.482E-02    0.801E-03
DAV:   8    -0.125056054614E+03   -0.28695E-05   -0.16531E-06  5216   0.188E-02    0.188E-03
DAV:   9    -0.125056055036E+03   -0.42228E-06   -0.18809E-06  4988   0.107E-02
   1 F= -.12505606E+03 E0= -.12505293E+03  d E =-.625539E-02
  in kB      88.78036    88.78036    89.71820     0.00000     0.00000     0.00000
  external pressure =       89.09 kB  Pullay stress =        0.00 kB

AgO at 10 GPa, as DFT relaxed it:
P21/c; a 5.647, b 3.256, c 5.442, α 90.0, β 105.7, γ 90.0
Ag 2a 0.000 0.500 0.500
Ag 2d 0.500 0.500 0.000
O 4e 0.718 0.132 0.269
Ag has 4 O at 2.03–2.47 Å.

VASP's OSZICAR for AgO at 10 GPa, and the stress from its OUTCAR, to which the script adds a correction for the finite basis (the Pulay stress):
       N       E                     dE             d eps       ncg     rms          rms(c)
DAV:   1    -0.994777255022E+02   -0.99478E+02   -0.21796E+00 23333   0.168E+01    0.211E+00
DAV:   2    -0.994416364212E+02    0.36089E-01   -0.48356E-01 26384   0.149E+01    0.132E+00
DAV:   3    -0.994235245710E+02    0.18112E-01   -0.93771E-02 24681   0.640E+00    0.661E-01
DAV:   4    -0.994225456747E+02    0.97890E-03   -0.12924E-02 26416   0.141E+00    0.257E-01
DAV:   5    -0.994221826762E+02    0.36300E-03   -0.14742E-03 24000   0.743E-01    0.929E-02
DAV:   6    -0.994221505439E+02    0.32132E-04   -0.25960E-04 25808   0.174E-01    0.287E-02
DAV:   7    -0.994221442693E+02    0.62746E-05   -0.36629E-05 24488   0.107E-01    0.117E-02
DAV:   8    -0.994221538681E+02   -0.95989E-05   -0.27710E-06 11112   0.345E-02    0.361E-03
DAV:   9    -0.994221537578E+02    0.11030E-06   -0.16034E-06 11074   0.215E-02
   1 F= -.99422154E+02 E0= -.99418316E+02  d E =-.767602E-02
  in kB      89.99125    89.21840    92.11575     0.00000     0.00000    -0.71227
  external pressure =       90.44 kB  Pullay stress =        0.00 kB

LiHO at 10 GPa, as DFT relaxed it:
P42/mbc; a 5.640, b 5.640, c 4.917, α 90.0, β 90.0, γ 90.0
Li 4b 0.500 0.500 0.750
Li 4d 0.000 0.500 0.250
H 8h 0.254 0.779 0.000
O 8h 0.249 0.951 0.000
Li has 4 O at 1.88–1.90 Å; H has 1 O at 0.97 Å.

VASP's OSZICAR for LiHO at 10 GPa, and the stress from its OUTCAR, to which the script adds a correction for the finite basis (the Pulay stress):
       N       E                     dE             d eps       ncg     rms          rms(c)
DAV:   1    -0.145275849128E+03   -0.14528E+03   -0.28003E+00  3216   0.163E+01    0.254E+00
DAV:   2    -0.145261010702E+03    0.14838E-01   -0.80586E-02  3840   0.228E+00    0.140E+00
DAV:   3    -0.145255929704E+03    0.50810E-02   -0.46610E-03  3728   0.451E-01    0.682E-01
DAV:   4    -0.145251910296E+03    0.40194E-02   -0.10798E-03  3168   0.212E-01    0.826E-02
DAV:   5    -0.145252572733E+03   -0.66244E-03   -0.74816E-05  3560   0.680E-02    0.551E-02
DAV:   6    -0.145252457991E+03    0.11474E-03   -0.95092E-06  2472   0.292E-02    0.556E-03
DAV:   7    -0.145252467463E+03   -0.94713E-05   -0.21946E-06  1864   0.165E-02    0.276E-03
DAV:   8    -0.145252465596E+03    0.18668E-05   -0.88294E-07  1752   0.924E-03
   1 F= -.14525247E+03 E0= -.14525247E+03  d E =-.121451E-12
  in kB      96.96614    96.96614    99.33330     0.00000    -0.00000    -0.00000
  external pressure =       97.76 kB  Pullay stress =        0.00 kB

H2O at 10 GPa, as DFT relaxed it:
P42nm; a 3.136, b 3.136, c 3.005, α 90.0, β 90.0, γ 90.0
H 4c 0.822 0.178 0.624
O 2a 0.000 0.000 0.823
H has 1 O at 0.99 Å.

VASP's OSZICAR for H2O at 10 GPa, and the stress from its OUTCAR, to which the script adds a correction for the finite basis (the Pulay stress):
       N       E                     dE             d eps       ncg     rms          rms(c)
DAV:   1    -0.313495387882E+02   -0.31350E+02   -0.39684E-01  3200   0.428E+00    0.374E-01
DAV:   2    -0.313492334922E+02    0.30530E-03   -0.11118E-02  4800   0.614E-01    0.229E-01
DAV:   3    -0.313493932726E+02   -0.15978E-03   -0.10814E-03  3232   0.174E-01    0.818E-02
DAV:   4    -0.313494777076E+02   -0.84435E-04   -0.22116E-04  4800   0.117E-01    0.134E-02
DAV:   5    -0.313494839435E+02   -0.62359E-05   -0.10335E-05  3312   0.205E-02    0.699E-03
DAV:   6    -0.313494843490E+02   -0.40553E-06   -0.26723E-06  4800   0.102E-02
   1 F= -.31349484E+02 E0= -.31349484E+02  d E =-.914361E-60
  in kB      91.64425    91.64425    91.84118     0.00000     0.00000     0.00000
  external pressure =       91.71 kB  Pullay stress =        0.00 kB
